# Fermi surface and conduction: Na3Li3In3Ga3Cu4C4, polymorph F1-15

The nominal charges in Na3Li3In3Ga3Cu4C4 are Na +1, Li +1, In +1, Ga +1, Cu +1 and C -4.

The Fermi surface of state F1-15, which stands for 100% of the polymorph at 300 K (VASP, r²SCAN without spin polarisation or U; no spin–orbit coupling; BoltzTraP2; directions are Cartesian; ± is the change on a mesh twice as coarse)
| Quantity at 300 K | Value |
| --- | --- |
| Bands that are partly filled | 6 |
| The widest one's width (eV) | 1.06 |
| States per eV and atom | 0.137 ± 0.025 |
| Mean σ/τ (10¹⁹ S/(m s)) | 7.4 ± 3.0 |
| Unscreened plasma energy along (0.00, 0.00, 1.00) (eV) | 0.060 ± 0.004 |
| Unscreened plasma energy along (0.60, 0.80, 0.00) (eV) | 2.1 ± 0.4 |
| Unscreened plasma energy along (0.80, −0.60, 0.00) (eV) | 2.5 ± 0.7 |
| Root mean square speed (10⁶ m/s) | 0.41 |
| Resistivity times free path, for grains side by side (10⁻¹⁶ Ω m²) | 62 ± 24 |
| Seebeck coefficient with one time between collisions (μV/K) | −0.9 ± 2.3 |

Conditions
The crystal conducts over twenty times worse along (0.00, 0.00, 1.00) than across it, so band transport hardly applies that way.

Wall time and hardware
VASP, r²SCAN, the density and the bands on the dense mesh, with their sums; 60 atoms; 10902 s on 60 CPUs (AMD EPYC)
